# A search under pressure: K3RbV8Ag3AuO24

DFT here is VASP in r²SCAN+rVV10.

P1 at 5 GPa, as DFT relaxed it:
P1; a 7.083, b 8.243, c 9.668, α 92.2, β 111.5, γ 102.5
K 0.545 0.014 0.513
K 0.292 0.836 0.108
K 0.035 0.008 0.502
Rb 0.793 0.851 0.092
V 0.107 0.580 0.356
V 0.239 0.252 0.283
V 0.455 0.440 0.626
V 0.831 0.749 0.716
V 0.608 0.581 0.360
V 0.734 0.254 0.278
V 0.955 0.441 0.623
V 0.327 0.754 0.715
Ag 0.375 0.448 0.971
Ag 0.452 0.137 0.902
Ag 0.871 0.419 0.969
Au 0.038 0.124 0.913
O 0.040 0.705 0.660
O 0.356 0.251 0.526
O 0.530 0.622 0.186
O 0.897 0.965 0.729
O 0.018 0.306 0.314
O 0.667 0.048 0.263
O 0.354 0.514 0.386
O 0.701 0.769 0.460
O 0.212 0.506 0.603
O 0.158 0.292 0.096
O 0.916 0.706 0.887
O 0.534 0.403 0.803
O 0.547 0.706 0.674
O 0.860 0.251 0.525
O 0.028 0.613 0.180
O 0.382 0.964 0.720
O 0.520 0.313 0.319
O 0.189 0.049 0.271
O 0.855 0.516 0.386
O 0.206 0.769 0.452
O 0.709 0.504 0.603
O 0.655 0.300 0.098
O 0.394 0.719 0.891
O 0.035 0.412 0.801
K has 6 to 10 O at 2.59–3.11 Å; Rb has 6 O at 2.73–2.80 Å; V has 4 O at 1.62–1.88 Å, not counting longer bonds; Ag has 2 or 6 O at 2.05–2.51 Å; Au has 2 O at 1.96–1.99 Å.

VASP's OSZICAR for P1 at 5 GPa, and the stress from its OUTCAR, to which the script adds a correction for the finite basis (the Pulay stress):
       N       E                     dE             d eps       ncg     rms          rms(c)
DAV:   1    -0.501011295413E+03   -0.50101E+03   -0.11266E+01 15488   0.393E+01    0.129E+01
DAV:   2    -0.502058034810E+03   -0.10467E+01   -0.72190E+00 15512   0.532E+01    0.181E+01
DAV:   3    -0.498929421036E+03    0.31286E+01   -0.30884E+00 15088   0.386E+01    0.678E+00
DAV:   4    -0.498923613350E+03    0.58077E-02   -0.50460E-01 16800   0.829E+00    0.439E+00
DAV:   5    -0.498968352888E+03   -0.44740E-01   -0.23133E-01 16184   0.779E+00    0.231E+00
DAV:   6    -0.498897963910E+03    0.70389E-01   -0.82600E-02 16160   0.583E+00    0.479E-01
DAV:   7    -0.498898502151E+03   -0.53824E-03   -0.29888E-02 16720   0.169E+00    0.715E-01
DAV:   8    -0.498898611145E+03   -0.10899E-03   -0.61140E-03 16664   0.916E-01    0.531E-01
DAV:   9    -0.498898804813E+03   -0.19367E-03   -0.17266E-03 17168   0.375E-01    0.453E-01
DAV:  10    -0.498898680965E+03    0.12385E-03   -0.76270E-04 16896   0.267E-01    0.316E-01
DAV:  11    -0.498898657234E+03    0.23731E-04   -0.51068E-04 17032   0.308E-01    0.108E-01
DAV:  12    -0.498898659063E+03   -0.18287E-05   -0.29007E-04 16624   0.117E-01    0.850E-02
DAV:  13    -0.498898655881E+03    0.31820E-05   -0.44852E-05  9816   0.591E-02
   1 F= -.49889866E+03 E0= -.49889866E+03  d E =-.199304E-16
  in kB      42.09150    42.02610    41.82664    -0.03685     0.02777     0.00551
  external pressure =       41.98 kB  Pullay stress =        0.00 kB

P2 at 5 GPa, as DFT relaxed it:
P1; a 7.081, b 8.243, c 8.998, α 97.2, β 90.0, γ 102.3
K 0.645 0.174 0.862
K 0.100 0.997 0.457
K 0.603 0.999 0.462
Rb 0.139 0.156 0.874
V 0.242 0.567 0.343
V 0.419 0.259 0.253
V 0.959 0.428 0.611
V 0.789 0.755 0.690
V 0.744 0.570 0.344
V 0.914 0.257 0.251
V 0.458 0.428 0.609
V 0.292 0.757 0.685
Ag 0.995 0.585 0.998
Ag 0.489 0.567 0.996
Ag 0.765 0.872 0.064
Au 0.341 0.885 0.055
O 0.028 0.703 0.653
O 0.410 0.240 0.509
O 0.247 0.595 0.164
O 0.830 0.959 0.705
O 0.178 0.301 0.296
O 0.371 0.043 0.240
O 0.477 0.504 0.363
O 0.291 0.758 0.440
O 0.725 0.493 0.583
O 0.437 0.298 0.080
O 0.776 0.707 0.869
O 0.951 0.395 0.787
O 0.524 0.695 0.649
O 0.914 0.239 0.516
O 0.754 0.606 0.168
O 0.350 0.961 0.696
O 0.678 0.306 0.306
O 0.861 0.047 0.245
O 0.977 0.503 0.366
O 0.791 0.758 0.445
O 0.225 0.495 0.581
O 0.915 0.296 0.078
O 0.284 0.719 0.872
O 0.448 0.387 0.783
K has 6 to 10 O at 2.60–3.12 Å; Rb has 6 O at 2.74–2.79 Å; V has 4 O at 1.63–1.88 Å, not counting longer bonds; Ag has 2 or 6 O at 2.04–2.52 Å; Au has 2 O at 1.96–1.99 Å.

VASP's OSZICAR for P2 at 5 GPa, and the stress from its OUTCAR, to which the script adds a correction for the finite basis (the Pulay stress):
       N       E                     dE             d eps       ncg     rms          rms(c)
DAV:   1    -0.500779847323E+03   -0.50078E+03   -0.11464E+01 15656   0.377E+01    0.127E+01
DAV:   2    -0.501793764031E+03   -0.10139E+01   -0.68415E+00 15960   0.519E+01    0.175E+01
DAV:   3    -0.498905238456E+03    0.28885E+01   -0.24778E+00 15136   0.356E+01    0.685E+00
DAV:   4    -0.498933011456E+03   -0.27773E-01   -0.52149E-01 16456   0.883E+00    0.351E+00
DAV:   5    -0.498948453688E+03   -0.15442E-01   -0.23244E-01 16168   0.779E+00    0.212E+00
DAV:   6    -0.498890347525E+03    0.58106E-01   -0.67375E-02 16368   0.550E+00    0.609E-01
DAV:   7    -0.498891656324E+03   -0.13088E-02   -0.27783E-02 16928   0.133E+00    0.642E-01
DAV:   8    -0.498891898231E+03   -0.24191E-03   -0.46685E-03 16888   0.837E-01    0.466E-01
DAV:   9    -0.498892101287E+03   -0.20306E-03   -0.18602E-03 17096   0.517E-01    0.304E-01
DAV:  10    -0.498891732863E+03    0.36842E-03   -0.10190E-03 17104   0.467E-01    0.180E-01
DAV:  11    -0.498891794810E+03   -0.61947E-04   -0.70672E-04 16816   0.205E-01    0.150E-01
DAV:  12    -0.498891809657E+03   -0.14847E-04   -0.21848E-04 16224   0.115E-01    0.142E-01
DAV:  13    -0.498891798252E+03    0.11406E-04   -0.40369E-05  9144   0.679E-02
   1 F= -.49889180E+03 E0= -.49889180E+03  d E =-.103390E-16
  in kB      42.13108    42.31716    42.24356    -0.01453    -0.08739    -0.00465
  external pressure =       42.23 kB  Pullay stress =        0.00 kB

P3 at 5 GPa, as DFT relaxed it:
P1; a 7.087, b 8.307, c 8.998, α 81.8, β 89.9, γ 77.6
K 0.964 0.150 0.126
K 0.457 0.156 0.128
K 0.504 0.981 0.526
Rb 0.004 0.977 0.534
V 0.859 0.550 0.647
V 0.688 0.237 0.743
V 0.646 0.410 0.381
V 0.815 0.736 0.296
V 0.362 0.548 0.649
V 0.188 0.244 0.744
V 0.146 0.411 0.380
V 0.315 0.738 0.303
Ag 0.102 0.569 0.992
Ag 0.707 0.850 0.926
Ag 0.607 0.539 0.993
Au 0.294 0.868 0.938
O 0.579 0.678 0.335
O 0.686 0.225 0.484
O 0.849 0.589 0.823
O 0.760 0.941 0.275
O 0.928 0.283 0.695
O 0.730 0.029 0.748
O 0.628 0.483 0.629
O 0.806 0.736 0.542
O 0.881 0.474 0.410
O 0.683 0.266 0.920
O 0.830 0.684 0.120
O 0.659 0.366 0.209
O 0.079 0.682 0.339
O 0.199 0.226 0.483
O 0.350 0.581 0.825
O 0.267 0.941 0.286
O 0.425 0.291 0.695
O 0.255 0.030 0.755
O 0.125 0.487 0.628
O 0.323 0.736 0.544
O 0.380 0.478 0.407
O 0.176 0.281 0.917
O 0.323 0.694 0.118
O 0.155 0.373 0.206
K has 6 or 9 O at 2.61–3.12 Å; Rb has 10 O at 2.67–3.17 Å; V has 4 O at 1.62–1.88 Å, not counting longer bonds; Ag has 2 or 6 O at 2.06–2.54 Å; Au has 2 O at 1.96–1.98 Å.

VASP's OSZICAR for P3 at 5 GPa, and the stress from its OUTCAR, to which the script adds a correction for the finite basis (the Pulay stress):
       N       E                     dE             d eps       ncg     rms          rms(c)
DAV:   1    -0.505235122553E+03   -0.50524E+03   -0.14146E+01 15672   0.620E+01    0.263E+01
DAV:   2    -0.505064119885E+03    0.17100E+00   -0.14772E+01 16000   0.786E+01    0.280E+01
DAV:   3    -0.499365011411E+03    0.56991E+01   -0.70795E+00 14600   0.642E+01    0.154E+01
DAV:   4    -0.499332586431E+03    0.32425E-01   -0.22516E+00 16264   0.279E+01    0.681E+00
DAV:   5    -0.498931467661E+03    0.40112E+00   -0.15894E+00 15968   0.181E+01    0.334E+00
DAV:   6    -0.498802967358E+03    0.12850E+00   -0.22914E-01 16224   0.871E+00    0.138E+00
DAV:   7    -0.498805099532E+03   -0.21322E-02   -0.83588E-02 16832   0.275E+00    0.490E-01
DAV:   8    -0.498804738914E+03    0.36062E-03   -0.16749E-02 16728   0.145E+00    0.553E-01
DAV:   9    -0.498804664072E+03    0.74841E-04   -0.51748E-03 16696   0.887E-01    0.251E-01
DAV:  10    -0.498804626866E+03    0.37206E-04   -0.20757E-03 17128   0.471E-01    0.127E-01
DAV:  11    -0.498804573579E+03    0.53287E-04   -0.81312E-04 17112   0.311E-01    0.120E-01
DAV:  12    -0.498804624876E+03   -0.51297E-04   -0.39044E-04 16792   0.185E-01    0.598E-02
DAV:  13    -0.498804637899E+03   -0.13023E-04   -0.15086E-04 13968   0.140E-01    0.310E-02
DAV:  14    -0.498804642728E+03   -0.48291E-05   -0.60016E-05 10256   0.876E-02
   1 F= -.49880464E+03 E0= -.49880464E+03  d E =-.198276E-15
  in kB      41.90115    42.28244    42.20785     0.00781     0.05185    -0.04305
  external pressure =       42.13 kB  Pullay stress =        0.00 kB

AgAu3 at 5 GPa, as DFT relaxed it:
Pm-3m; a 4.052, b 4.052, c 4.052, α 90.0, β 90.0, γ 90.0
Ag 1b 0.500 0.500 0.500
Au 3d 0.500 0.000 0.000
Ag has 12 neighbours at 2.87 Å; Au has 12 neighbours at 2.87 Å.

VASP's OSZICAR for AgAu3 at 5 GPa, and the stress from its OUTCAR, to which the script adds a correction for the finite basis (the Pulay stress):
       N       E                     dE             d eps       ncg     rms          rms(c)
DAV:   1    -0.167348078865E+03   -0.16735E+03   -0.17411E+00  7376   0.158E+01    0.557E+00
DAV:   2    -0.167246468033E+03    0.10161E+00   -0.45432E-01  8400   0.130E+01    0.513E+00
DAV:   3    -0.167245040059E+03    0.14280E-02   -0.43987E-02  6400   0.265E+00    0.321E+00
DAV:   4    -0.167244902594E+03    0.13747E-03   -0.69876E-03  7664   0.873E-01    0.125E-01
DAV:   5    -0.167244809918E+03    0.92676E-04   -0.73730E-04  7184   0.555E-01    0.584E-02
DAV:   6    -0.167244829842E+03   -0.19924E-04   -0.80134E-05  8560   0.119E-01    0.165E-02
DAV:   7    -0.167244838205E+03   -0.83635E-05   -0.79450E-06  6064   0.348E-02    0.352E-03
DAV:   8    -0.167244839223E+03   -0.10171E-05   -0.29582E-07  3728   0.818E-03
   1 F= -.16724484E+03 E0= -.16724199E+03  d E =-.569383E-02
  in kB      50.72483    50.72483    50.72483     0.00000     0.00000    -0.00000
  external pressure =       50.72 kB  Pullay stress =        0.00 kB

AgAuO2 at 5 GPa, as DFT relaxed it:
P21/c; a 5.707, b 3.549, c 5.470, α 90.0, β 105.3, γ 90.0
Ag 2c 0.000 0.500 0.000
Au 2b 0.500 0.500 0.500
O 4e 0.704 0.184 0.778
Ag has 2 O at 2.12 Å; Au has 4 O at 2.00 Å.

VASP's OSZICAR for AgAuO2 at 5 GPa, and the stress from its OUTCAR, to which the script adds a correction for the finite basis (the Pulay stress):
       N       E                     dE             d eps       ncg     rms          rms(c)
DAV:   1    -0.161256345800E+03   -0.16126E+03   -0.24305E+00  9512   0.196E+01    0.712E+00
DAV:   2    -0.161247082022E+03    0.92638E-02   -0.16525E-01 10872   0.714E+00    0.398E+00
DAV:   3    -0.161245649046E+03    0.14330E-02   -0.14944E-02 10400   0.179E+00    0.118E+00
DAV:   4    -0.161245727127E+03   -0.78081E-04   -0.15411E-03 10152   0.508E-01    0.138E-01
DAV:   5    -0.161245694116E+03    0.33011E-04   -0.33075E-04 11232   0.238E-01    0.505E-02
DAV:   6    -0.161245710701E+03   -0.16585E-04   -0.31244E-05  7176   0.876E-02    0.279E-02
DAV:   7    -0.161245721016E+03   -0.10315E-04   -0.72819E-06  4584   0.410E-02    0.977E-03
DAV:   8    -0.161245720157E+03    0.85937E-06   -0.20538E-06  3872   0.260E-02
   1 F= -.16124572E+03 E0= -.16124572E+03  d E =-.414190E-66
  in kB      44.54146    44.78178    44.86053     0.00000     0.00000     0.10540
  external pressure =       44.73 kB  Pullay stress =        0.00 kB

VAgO3 at 5 GPa, as DFT relaxed it:
Cm; a 17.439, b 3.560, c 7.750, α 90.0, β 104.4, γ 90.0
V 2a 0.179 0.500 0.557
V 2a 0.130 0.000 0.216
V 2a 0.320 0.000 0.441
V 2a 0.367 0.500 0.781
Ag 2a 0.244 0.500 0.044
Ag 2a 0.500 0.500 0.500
Ag 2a 0.046 0.500 0.862
Ag 2a 0.451 0.000 0.133
O 2a 0.346 0.000 0.717
O 2a 0.261 0.000 0.232
O 2a 0.088 0.500 0.587
O 2a 0.376 0.500 0.002
O 2a 0.151 0.500 0.276
O 2a 0.123 0.000 0.995
O 2a 0.189 0.000 0.491
O 2a 0.238 0.500 0.761
O 2a 0.308 0.500 0.500
O 2a 0.034 0.000 0.227
O 2a 0.463 0.500 0.769
O 2a 0.411 0.000 0.411
V has 4 O at 1.65–1.87 Å, not counting longer bonds; Ag has 4 to 6 O at 2.17–2.42 Å.

VASP's OSZICAR for VAgO3 at 5 GPa, and the stress from its OUTCAR, to which the script adds a correction for the finite basis (the Pulay stress):
       N       E                     dE             d eps       ncg     rms          rms(c)
DAV:   1    -0.246356060961E+03   -0.24636E+03   -0.61206E+00 14480   0.308E+01    0.899E+00
DAV:   2    -0.248974017046E+03   -0.26180E+01   -0.10160E+01 14864   0.759E+01    0.140E+01
DAV:   3    -0.245246954652E+03    0.37271E+01   -0.25947E+00 14536   0.359E+01    0.338E+00
DAV:   4    -0.245166537981E+03    0.80417E-01   -0.45041E-01 15024   0.818E+00    0.135E+00
DAV:   5    -0.245159923626E+03    0.66144E-02   -0.12122E-01 14792   0.467E+00    0.809E-01
DAV:   6    -0.245155919400E+03    0.40042E-02   -0.33736E-02 14688   0.315E+00    0.477E-01
DAV:   7    -0.245153860324E+03    0.20591E-02   -0.73196E-03 14992   0.131E+00    0.268E-01
DAV:   8    -0.245153729247E+03    0.13108E-03   -0.27652E-03 14792   0.772E-01    0.160E-01
DAV:   9    -0.245153738840E+03   -0.95932E-05   -0.56974E-04 14856   0.344E-01    0.126E-01
DAV:  10    -0.245153547941E+03    0.19090E-03   -0.33353E-04 14672   0.340E-01    0.290E-02
DAV:  11    -0.245153558446E+03   -0.10505E-04   -0.15821E-04 14192   0.116E-01    0.205E-02
DAV:  12    -0.245153559792E+03   -0.13458E-05   -0.49267E-06  5808   0.481E-02
   1 F= -.24515356E+03 E0= -.24515356E+03  d E =-.310327E-14
  in kB      39.60263    39.00945    39.42454     0.00000    -0.00000    -0.02524
  external pressure =       39.35 kB  Pullay stress =        0.00 kB

RbV3O8 at 5 GPa, as DFT relaxed it:
P21/m; a 4.878, b 8.125, c 7.352, α 90.0, β 95.1, γ 90.0
Rb 2e 0.058 0.750 0.917
V 4f 0.435 0.051 0.694
V 2e 0.065 0.750 0.408
O 4f 0.104 0.093 0.757
O 4f 0.433 0.076 0.160
O 2e 0.167 0.250 0.451
O 2e 0.582 0.250 0.774
O 4f 0.695 0.414 0.506
Rb has 10 O at 2.75–3.04 Å.

VASP's OSZICAR for RbV3O8 at 5 GPa, and the stress from its OUTCAR, to which the script adds a correction for the finite basis (the Pulay stress):
       N       E                     dE             d eps       ncg     rms          rms(c)
DAV:   1    -0.285425929164E+03   -0.28543E+03   -0.86349E+00  7576   0.586E+01    0.165E+01
DAV:   2    -0.286847748786E+03   -0.14218E+01   -0.16153E+01  7808   0.929E+01    0.250E+01
DAV:   3    -0.280315794122E+03    0.65320E+01   -0.46677E+00  7320   0.731E+01    0.303E+00
DAV:   4    -0.280209846096E+03    0.10595E+00   -0.98874E-01  7272   0.794E+00    0.175E+00
DAV:   5    -0.280173094649E+03    0.36751E-01   -0.64085E-02  7840   0.371E+00    0.666E-01
DAV:   6    -0.280174565485E+03   -0.14708E-02   -0.21685E-02  8056   0.183E+00    0.824E-01
DAV:   7    -0.280174289551E+03    0.27593E-03   -0.41614E-03  8000   0.934E-01    0.674E-01
DAV:   8    -0.280174322037E+03   -0.32486E-04   -0.17697E-03  8064   0.755E-01    0.525E-01
DAV:   9    -0.280179144710E+03   -0.48227E-02   -0.73115E-03  7936   0.153E+00    0.917E-01
DAV:  10    -0.280174229172E+03    0.49155E-02   -0.32900E-03  8048   0.131E+00    0.235E-01
DAV:  11    -0.280174224253E+03    0.49187E-05   -0.10421E-03  7960   0.157E-01    0.173E-01
DAV:  12    -0.280174261693E+03   -0.37440E-04   -0.10442E-04  7464   0.877E-02    0.191E-01
DAV:  13    -0.280174209212E+03    0.52481E-04   -0.59356E-05  5768   0.782E-02    0.195E-01
DAV:  14    -0.280174178013E+03    0.31199E-04   -0.36799E-05  3808   0.581E-02    0.226E-01
DAV:  15    -0.280174174737E+03    0.32760E-05   -0.14306E-05  2976   0.448E-02
   1 F= -.28017417E+03 E0= -.28017417E+03  d E =-.712183E-12
  in kB      40.75018    40.62327    40.27311     0.00000     0.00000     0.05377
  external pressure =       40.55 kB  Pullay stress =        0.00 kB

KVO3 at 5 GPa, as DFT relaxed it:
Cmc21; a 6.842, b 8.520, c 8.289, α 90.0, β 90.0, γ 90.0
K 8b 0.734 0.009 0.759
V 4a 0.500 0.251 0.022
V 4a 0.500 0.287 0.536
O 4a 0.500 0.730 0.720
O 4a 0.500 0.271 0.737
O 8b 0.732 0.787 0.981
O 4a 0.500 0.480 0.501
O 4a 0.500 0.060 0.002
K has 11 O at 2.61–3.01 Å; V has 4 O at 1.64–1.89 Å.

VASP's OSZICAR for KVO3 at 5 GPa, and the stress from its OUTCAR, to which the script adds a correction for the finite basis (the Pulay stress):
       N       E                     dE             d eps       ncg     rms          rms(c)
DAV:   1    -0.223521243198E+03   -0.22352E+03   -0.12862E+01  7168   0.862E+01    0.187E+01
DAV:   2    -0.221292506067E+03    0.22287E+01   -0.19021E+01  7128   0.100E+02    0.230E+01
DAV:   3    -0.216053955398E+03    0.52386E+01   -0.56423E+00  6640   0.835E+01    0.467E+00
DAV:   4    -0.215888870449E+03    0.16508E+00   -0.13758E+00  7384   0.102E+01    0.338E+00
DAV:   5    -0.215705514495E+03    0.18336E+00   -0.15779E-01  7272   0.769E+00    0.896E-01
DAV:   6    -0.215712635459E+03   -0.71210E-02   -0.39650E-02  7336   0.237E+00    0.891E-01
DAV:   7    -0.215702280140E+03    0.10355E-01   -0.12133E-02  7352   0.224E+00    0.346E-01
DAV:   8    -0.215702667821E+03   -0.38768E-03   -0.64459E-03  7480   0.649E-01    0.237E-01
DAV:   9    -0.215703075422E+03   -0.40760E-03   -0.13131E-03  6784   0.727E-01    0.193E-01
DAV:  10    -0.215702643179E+03    0.43224E-03   -0.37867E-04  6544   0.483E-01    0.454E-02
DAV:  11    -0.215702650651E+03   -0.74723E-05   -0.21694E-04  7040   0.171E-01    0.361E-02
DAV:  12    -0.215702649744E+03    0.90726E-06   -0.10449E-05  3688   0.620E-02
   1 F= -.21570265E+03 E0= -.21570265E+03  d E =-.310874E-32
  in kB      42.18821    42.30255    42.32888     0.00000     0.00000     0.00000
  external pressure =       42.27 kB  Pullay stress =        0.00 kB

RbVO3 at 5 GPa, as DFT relaxed it:
Pbcm; a 4.959, b 10.904, c 5.532, α 90.0, β 90.0, γ 90.0
Rb 4d 0.937 0.898 0.750
V 4d 0.455 0.660 0.750
O 4c 0.432 0.250 0.500
O 4d 0.584 0.523 0.750
O 4d 0.875 0.151 0.750
Rb has 8 O at 2.74–2.97 Å; V has 4 O at 1.63–1.78 Å.

VASP's OSZICAR for RbVO3 at 5 GPa, and the stress from its OUTCAR, to which the script adds a correction for the finite basis (the Pulay stress):
       N       E                     dE             d eps       ncg     rms          rms(c)
DAV:   1    -0.247376859537E+03   -0.24738E+03   -0.52238E+00  7368   0.279E+01    0.725E+00
DAV:   2    -0.247018002708E+03    0.35886E+00   -0.12074E+00  7520   0.232E+01    0.434E+00
DAV:   3    -0.246998067027E+03    0.19936E-01   -0.32055E-01  7696   0.114E+01    0.398E+00
DAV:   4    -0.246958938478E+03    0.39129E-01   -0.86288E-02  7776   0.580E+00    0.225E+00
DAV:   5    -0.246960772214E+03   -0.18337E-02   -0.28748E-02  7776   0.173E+00    0.329E-01
DAV:   6    -0.246959773773E+03    0.99844E-03   -0.98127E-03  7776   0.116E+00    0.213E-01
DAV:   7    -0.246960111765E+03   -0.33799E-03   -0.46431E-03  7776   0.545E-01    0.321E-01
DAV:   8    -0.246960197768E+03   -0.86004E-04   -0.16961E-03  7776   0.341E-01    0.815E-02
DAV:   9    -0.246960261492E+03   -0.63724E-04   -0.61114E-04  7776   0.183E-01    0.103E-01
DAV:  10    -0.246960280153E+03   -0.18661E-04   -0.22578E-04  7176   0.121E-01    0.214E-02
DAV:  11    -0.246960294971E+03   -0.14818E-04   -0.84399E-05  5424   0.750E-02    0.810E-02
DAV:  12    -0.246960292958E+03    0.20127E-05   -0.34132E-05  4464   0.529E-02
   1 F= -.24696029E+03 E0= -.24696029E+03  d E =-.822007E-49
  in kB      44.31463    44.32758    44.28464     0.00000     0.00000     0.00000
  external pressure =       44.31 kB  Pullay stress =        0.00 kB
